# Searches of neighbouring compositions: Ca3Cr2Ga2O3F18

DFT here is VASP in r²SCAN+rVV10. “The potential” is a learned interatomic potential.

Ca2CrGaF10, as DFT relaxed it:
P4/mmm; a 6.578, b 6.578, c 3.853, α 90.0, β 90.0, γ 90.0
Ca 2f 0.500 0.000 0.000
Cr 1d 0.500 0.500 0.500
Ga 1a 0.000 0.000 0.000
F 4o 0.500 0.208 0.500
F 4j 0.800 0.800 0.000
F 1c 0.500 0.500 0.000
F 1b 0.000 0.000 0.500
Ca has 8 F at 2.36–2.37 Å; Cr has 6 F at 1.92–1.93 Å; Ga has 6 F at 1.86–1.93 Å.

The relaxation of Ca2CrGaF10 on the coarser k-mesh, printed by the script:
step   energy/eV  volume/Å³  force/(eV/Å)  pressure/GPa  cycles
   1  -128.91801    166.968        0.3462         0.774      28
   2  -128.93313    166.708        0.0185         0.042      13

VASP's OSZICAR for Ca2CrGaF10, on the final 6×4×4 k-mesh:
       N       E                     dE             d eps       ncg     rms          rms(c)
DAV:   1     0.290066790379E+04    0.29007E+04   -0.57918E+04  8208   0.207E+03
DAV:   2     0.380419465217E+03   -0.25202E+04   -0.23947E+04 10984   0.108E+03
DAV:   3    -0.140994443600E+03   -0.52141E+03   -0.49695E+03 14256   0.495E+02
DAV:   4    -0.185176316432E+03   -0.44182E+02   -0.43219E+02 14896   0.171E+02
DAV:   5    -0.187561096706E+03   -0.23848E+01   -0.23250E+01 14408   0.374E+01
DAV:   6    -0.187794127943E+03   -0.23303E+00   -0.22893E+00 14672   0.111E+01    0.314E+01
DAV:   7    -0.131198405306E+03    0.56596E+02   -0.61553E+01 12824   0.568E+01    0.169E+01
DAV:   8    -0.129393122489E+03    0.18053E+01   -0.73829E+00 14552   0.241E+01    0.133E+01
DAV:   9    -0.128884419692E+03    0.50870E+00   -0.25766E+00 14168   0.137E+01    0.101E+01
DAV:  10    -0.128896710029E+03   -0.12290E-01   -0.93993E-01 13528   0.113E+01    0.375E+00
DAV:  11    -0.128945708536E+03   -0.48999E-01   -0.18975E-01 14240   0.389E+00    0.112E+00
DAV:  12    -0.128932330307E+03    0.13378E-01   -0.63150E-02 13984   0.351E+00    0.578E-01
DAV:  13    -0.128933728597E+03   -0.13983E-02   -0.91818E-03 14312   0.116E+00    0.377E-01
DAV:  14    -0.128933938505E+03   -0.20991E-03   -0.16694E-03 14768   0.335E-01    0.336E-01
DAV:  15    -0.128933858278E+03    0.80228E-04   -0.74948E-04 13576   0.302E-01    0.170E-01
DAV:  16    -0.128933753996E+03    0.10428E-03   -0.29218E-04 14144   0.193E-01    0.951E-02
DAV:  17    -0.128933606008E+03    0.14799E-03   -0.10494E-04 13432   0.130E-01    0.422E-02
DAV:  18    -0.128933634780E+03   -0.28772E-04   -0.42981E-05 11360   0.112E-01    0.230E-02
DAV:  19    -0.128933602363E+03    0.32417E-04   -0.60699E-06  7696   0.292E-02    0.104E-02
DAV:  20    -0.128933634386E+03   -0.32022E-04   -0.41278E-06  6608   0.302E-02    0.185E-02
DAV:  21    -0.128933618266E+03    0.16119E-04   -0.16659E-06  6408   0.241E-02    0.718E-03
DAV:  22    -0.128933610622E+03    0.76444E-05   -0.10340E-06  5648   0.159E-02    0.130E-03
DAV:  23    -0.128933613885E+03   -0.32631E-05   -0.52676E-07  5744   0.140E-02
   1 F= -.12893361E+03 E0= -.12893361E+03  d E =-.134117E-20  mag=     3.0000

CaCrGaF8, as DFT relaxed it:
P21; a 5.131, b 5.085, c 10.875, α 90.0, β 102.7, γ 90.0
Ca 2a 0.800 0.863 0.106
Cr 2a 0.251 0.111 0.500
Ga 2a 0.654 0.864 0.790
F 2a 0.924 0.711 0.925
F 2a 0.510 0.019 0.924
F 2a 0.858 0.156 0.785
F 2a 0.556 0.072 0.213
F 2a 0.641 0.525 0.326
F 2a 0.047 0.796 0.465
F 2a 0.158 0.199 0.325
F 2a 0.553 0.931 0.469
Ca has 6 F at 2.16–2.34 Å; Cr has 6 F at 1.90–1.91 Å; Ga has 6 F at 1.83–1.94 Å.

The relaxation of CaCrGaF8 on the coarser k-mesh, printed by the script:
step   energy/eV  volume/Å³  force/(eV/Å)  pressure/GPa  cycles
   1  -196.96921    279.233         0.322         0.989      25
   2  -196.97512    273.685        0.3174         1.942      12
   3  -197.00921    276.551        0.0322        -0.218      21
   4   -197.0097    276.739        0.0179        -0.034      17

VASP's OSZICAR for CaCrGaF8, on the final 5×5×2 k-mesh:
       N       E                     dE             d eps       ncg     rms          rms(c)
DAV:   1     0.504228212833E+04    0.50423E+04   -0.89585E+04  8976   0.223E+03
DAV:   2     0.871917818716E+03   -0.41704E+04   -0.40056E+04 11640   0.114E+03
DAV:   3    -0.144287857046E+03   -0.10162E+04   -0.95410E+03 15624   0.574E+02
DAV:   4    -0.280577194034E+03   -0.13629E+03   -0.13176E+03 17272   0.254E+02
DAV:   5    -0.291595634428E+03   -0.11018E+02   -0.10486E+02 17248   0.771E+01
DAV:   6    -0.293030483091E+03   -0.14348E+01   -0.13797E+01 17216   0.246E+01    0.486E+01
DAV:   7    -0.197146339287E+03    0.95884E+02   -0.12495E+02 15136   0.761E+01    0.228E+01
DAV:   8    -0.197109168034E+03    0.37171E-01   -0.11399E+01 16680   0.251E+01    0.178E+01
DAV:   9    -0.196711450863E+03    0.39772E+00   -0.50371E+00 16320   0.171E+01    0.121E+01
DAV:  10    -0.196907448811E+03   -0.19600E+00   -0.16592E+00 15552   0.115E+01    0.567E+00
DAV:  11    -0.197012163133E+03   -0.10471E+00   -0.29887E-01 15496   0.552E+00    0.144E+00
DAV:  12    -0.197011220778E+03    0.94235E-03   -0.81933E-02 15784   0.343E+00    0.659E-01
DAV:  13    -0.197011945751E+03   -0.72497E-03   -0.13288E-02 16800   0.989E-01    0.556E-01
DAV:  14    -0.197012916190E+03   -0.97044E-03   -0.37957E-03 16144   0.683E-01    0.383E-01
DAV:  15    -0.197012834721E+03    0.81469E-04   -0.18518E-03 15720   0.427E-01    0.196E-01
DAV:  16    -0.197012676635E+03    0.15809E-03   -0.77331E-04 16720   0.218E-01    0.122E-01
DAV:  17    -0.197012624533E+03    0.52102E-04   -0.22634E-04 15296   0.897E-02    0.114E-01
DAV:  18    -0.197012414187E+03    0.21035E-03   -0.15761E-04 13752   0.106E-01    0.368E-02
DAV:  19    -0.197012426182E+03   -0.11995E-04   -0.77295E-05 12872   0.677E-02    0.280E-02
DAV:  20    -0.197012365749E+03    0.60433E-04   -0.21814E-05  8744   0.447E-02    0.119E-02
DAV:  21    -0.197012360422E+03    0.53274E-05   -0.11826E-05  8488   0.398E-02
   1 F= -.19701236E+03 E0= -.19701236E+03  d E =-.372204E-30  mag=     6.0002

Ca2GaF7, as DFT relaxed it:
Pnma; a 7.723, b 7.035, c 9.629, α 90.0, β 90.0, γ 90.0
Ca 4c 0.190 0.750 0.895
Ca 4c 0.879 0.750 0.257
Ga 4c 0.681 0.750 0.944
F 8d 0.381 0.066 0.191
F 8d 0.253 0.069 0.920
F 4c 0.878 0.250 0.872
F 4c 0.547 0.250 0.987
F 4c 0.597 0.250 0.368
Ca has 7 F at 2.23–2.41 Å; Ga has 6 F at 1.86–1.90 Å.

The relaxation of Ca2GaF7 on the coarser k-mesh, printed by the script:
step   energy/eV  volume/Å³  force/(eV/Å)  pressure/GPa  cycles
   1  -365.57391    532.885        0.0812        -0.958      20
   2  -365.59262    522.297        0.0806         0.956      13
   3  -365.60757     525.94        0.0185        -1.066      14
   4   -365.6042    523.131         0.026         0.299      14

VASP's OSZICAR for Ca2GaF7, on the final 4×3×3 k-mesh:
       N       E                     dE             d eps       ncg     rms          rms(c)
DAV:   1    -0.365607593141E+03   -0.36561E+03   -0.80540E+00  6848   0.186E+01    0.254E+00
DAV:   2    -0.365605515392E+03    0.20777E-02   -0.87388E-01  7432   0.682E+00    0.284E+00
DAV:   3    -0.365614745393E+03   -0.92300E-02   -0.11118E-01  9232   0.129E+00    0.294E+00
DAV:   4    -0.365612699833E+03    0.20456E-02   -0.18009E-02  9336   0.539E-01    0.223E+00
DAV:   5    -0.365607305892E+03    0.53939E-02   -0.16278E-02  8760   0.524E-01    0.329E-01
DAV:   6    -0.365607279513E+03    0.26380E-04   -0.37540E-03  9584   0.228E-01    0.302E-01
DAV:   7    -0.365607933773E+03   -0.65426E-03   -0.11698E-03  8568   0.168E-01    0.299E-01
DAV:   8    -0.365608155440E+03   -0.22167E-03   -0.47346E-04  8856   0.108E-01    0.404E-01
DAV:   9    -0.365607245235E+03    0.91020E-03   -0.90649E-04  7920   0.170E-01    0.128E-01
DAV:  10    -0.365607073990E+03    0.17125E-03   -0.12247E-04  6904   0.553E-02    0.678E-02
DAV:  11    -0.365607064193E+03    0.97971E-05   -0.19634E-05  4720   0.315E-02
   1 F= -.36560706E+03 E0= -.36560706E+03  d E =-.541952E-29

CrGaF6, as DFT relaxed it:
R-3; a 4.853, b 4.853, c 13.220, α 90.0, β 90.0, γ 120.0
Cr 3a 0.000 0.000 0.000
Ga 3b 0.333 0.667 0.167
F 18f 0.303 0.335 0.084
Cr has 6 F at 1.91 Å; Ga has 6 F at 1.89 Å.

The relaxation of CrGaF6 on the coarser k-mesh, printed by the script:
step  energy/eV  volume/Å³  force/(eV/Å)  pressure/GPa  cycles
   1  -68.49174     93.758        0.0248        -1.515      24
   2  -68.50591     91.892        0.0312         -0.93      14
   3   -68.5173     89.224        0.0088          0.15      14
   4  -68.51787     89.866        0.0047         0.016      14

VASP's OSZICAR for CrGaF6, on the final 7×6×5 k-mesh:
       N       E                     dE             d eps       ncg     rms          rms(c)
DAV:   1     0.134415209432E+04    0.13442E+04   -0.38951E+04 25776   0.228E+03
DAV:   2     0.110576406866E+03   -0.12336E+04   -0.11323E+04 29984   0.110E+03
DAV:   3    -0.899569889582E+02   -0.20053E+03   -0.19563E+03 36264   0.434E+02
DAV:   4    -0.100075123852E+03   -0.10118E+02   -0.99437E+01 34696   0.105E+02
DAV:   5    -0.100453959037E+03   -0.37884E+00   -0.37436E+00 29432   0.206E+01
DAV:   6    -0.100511649510E+03   -0.57690E-01   -0.57628E-01 37648   0.951E+00    0.256E+01
DAV:   7    -0.685392095892E+02    0.31972E+02   -0.56207E+01 32696   0.774E+01    0.130E+01
DAV:   8    -0.683985477333E+02    0.14066E+00   -0.34647E+00 38776   0.260E+01    0.941E+00
DAV:   9    -0.684229884499E+02   -0.24441E-01   -0.88900E-01 38784   0.130E+01    0.627E+00
DAV:  10    -0.685048185546E+02   -0.81830E-01   -0.45784E-01 35320   0.113E+01    0.190E+00
DAV:  11    -0.685214817949E+02   -0.16663E-01   -0.57455E-02 34936   0.345E+00    0.763E-01
DAV:  12    -0.685173614080E+02    0.41204E-02   -0.27023E-02 35400   0.328E+00    0.499E-01
DAV:  13    -0.685182349109E+02   -0.87350E-03   -0.19420E-03 37640   0.618E-01    0.430E-01
DAV:  14    -0.685180835353E+02    0.15138E-03   -0.83694E-04 34648   0.635E-01    0.151E-01
DAV:  15    -0.685180439885E+02    0.39547E-04   -0.23900E-04 35424   0.429E-01    0.639E-02
DAV:  16    -0.685179875462E+02    0.56442E-04   -0.54093E-05 36456   0.152E-01    0.261E-02
DAV:  17    -0.685179932683E+02   -0.57221E-05   -0.13036E-05 25640   0.540E-02    0.939E-03
DAV:  18    -0.685180076461E+02   -0.14378E-04   -0.42714E-06 19664   0.315E-02    0.763E-03
DAV:  19    -0.685180022289E+02    0.54172E-05   -0.14110E-06 18080   0.311E-02    0.234E-03
DAV:  20    -0.685180016942E+02    0.53466E-06   -0.78714E-07 17048   0.149E-02
   1 F= -.68518002E+02 E0= -.68518002E+02  d E =-.369832E-35  mag=     3.0000

GaF3, as DFT relaxed it:
R-3c; a 4.852, b 4.852, c 13.159, α 90.0, β 90.0, γ 120.0
Ga 6b 0.000 0.000 0.500
F 18e 0.700 0.667 0.417
Ga has 6 F at 1.89 Å.

The relaxation of GaF3 on the coarser k-mesh, printed by the script:
step  energy/eV  volume/Å³  force/(eV/Å)  pressure/GPa  cycles
   1  -62.15628      92.11        0.0524        -0.194      11
   2  -62.16608     90.277        0.0422         0.372      11
   3   -62.1701     89.157        0.0134        -0.202      12
   4  -62.16992      89.44        0.0018        -0.127      12

VASP's OSZICAR for GaF3, on the final 6×6×5 k-mesh:
       N       E                     dE             d eps       ncg     rms          rms(c)
DAV:   1    -0.621725364781E+02   -0.62173E+02   -0.14736E+00  6208   0.167E+01    0.180E+00
DAV:   2    -0.621708219842E+02    0.17145E-02   -0.14297E-01  8208   0.522E+00    0.172E+00
DAV:   3    -0.621716371236E+02   -0.81514E-03   -0.13231E-02  8912   0.114E+00    0.116E+00
DAV:   4    -0.621705368519E+02    0.11003E-02   -0.21821E-03  7888   0.716E-01    0.250E-01
DAV:   5    -0.621701788886E+02    0.35796E-03   -0.26773E-04  7296   0.281E-01    0.110E-01
DAV:   6    -0.621696964248E+02    0.48246E-03   -0.15648E-04  8448   0.184E-01    0.128E-01
DAV:   7    -0.621700123591E+02   -0.31593E-03   -0.46072E-05  8456   0.125E-01    0.256E-03
DAV:   8    -0.621700102744E+02    0.20847E-05   -0.24813E-06  4936   0.205E-02
   1 F= -.62170010E+02 E0= -.62170010E+02  d E =-.218115E-14

O, as DFT relaxed it:
C2/m; a 5.628, b 3.272, c 4.215, α 90.0, β 121.6, γ 90.0
O 4i 0.521 0.500 0.156
O–O contacts of 1.21 Å.

The relaxation of O on the coarser k-mesh, printed by the script:
step  energy/eV  volume/Å³  force/(eV/Å)  pressure/GPa  cycles
   1    -11.602     37.096        1.6861          -3.3      19
   2   -11.6032     36.359        1.6812        -3.323      12
   3   -11.6108     32.084        1.4125         -2.62      13
   4  -11.61164     31.813        1.3278         3.004      12
   5  -11.62405     36.474        0.3525        -0.935      14
   6  -11.62739     34.811        0.1658        -0.515      12
   7  -11.62689     31.366        0.0635          0.44      13
   8  -11.63092     33.064        0.2554        -0.515      13
   9  -11.63252     32.194          0.31        -0.506      11
  10  -11.63317      32.34        0.2846         0.635      12
  11  -11.63546     32.888        0.1296        -0.302      12
  12  -11.63578     32.996        0.1049        -0.259      11
  13  -11.63597     33.188        0.0408        -0.013      12
  14  -11.63599     33.132        0.0681        -0.212      12
  15  -11.63602     33.067        0.0033        -0.077      12

VASP's OSZICAR for O, on the final 13×12×9 k-mesh:
       N       E                     dE             d eps       ncg     rms          rms(c)
DAV:   1     0.924235187546E+02    0.92424E+02   -0.59968E+03 53452   0.733E+02
DAV:   2    -0.907791549631E+01   -0.10150E+03   -0.86574E+02 66642   0.289E+02
DAV:   3    -0.157691580353E+02   -0.66912E+01   -0.65895E+01 77135   0.691E+01
DAV:   4    -0.158821616989E+02   -0.11300E+00   -0.11291E+00 70098   0.115E+01
DAV:   5    -0.158847937027E+02   -0.26320E-02   -0.26316E-02 74327   0.192E+00
DAV:   6    -0.158848735420E+02   -0.79839E-04   -0.79832E-04 71868   0.349E-01    0.607E+00
DAV:   7    -0.115517171239E+02    0.43332E+01   -0.76151E-01 62070   0.124E+01    0.411E+00
DAV:   8    -0.116418191329E+02   -0.90102E-01   -0.29687E-01 72993   0.553E+00    0.193E+00
DAV:   9    -0.116138669820E+02    0.27952E-01   -0.87754E-02 82262   0.281E+00    0.983E-01
DAV:  10    -0.116348087841E+02   -0.20942E-01   -0.29323E-02 63256   0.196E+00    0.320E-01
DAV:  11    -0.116356508221E+02   -0.84204E-03   -0.21245E-03 70067   0.524E-01    0.127E-01
DAV:  12    -0.116357506184E+02   -0.99796E-04   -0.32597E-04 62289   0.226E-01    0.687E-02
DAV:  13    -0.116358714025E+02   -0.12078E-03   -0.10593E-04 60684   0.107E-01    0.123E-02
DAV:  14    -0.116358758479E+02   -0.44454E-05   -0.63748E-06 76452   0.201E-02    0.783E-03
DAV:  15    -0.116358775286E+02   -0.16807E-05   -0.58867E-06 61994   0.245E-02    0.395E-03
DAV:  16    -0.116358774535E+02    0.75158E-07   -0.82432E-07 63200   0.829E-03
   1 F= -.11635877E+02 E0= -.11635877E+02  d E =-.857000E-19  mag=     2.0000

The lowest states of the two searches for CaGaF5, in the potential:
group  atoms  Å³/atom  meV/atom
C2/c      14    13.79       0.0
C2/c      14    13.78       0.0
P21/c     28    13.53       0.5
P21/c     28    13.53       0.5
Cm        28    13.56       5.0
Cm        28    13.57       5.0
P-1       42    13.87       7.9
C2/c      14    13.58       8.0
C2/c      14    13.58       8.0
P-1       42    13.91       8.5
C2        21    13.97      12.1
P-1       21    13.98      12.3

The lowest of them:
C2/c; a 8.882, b 6.383, c 7.527, α 90.0, β 115.2, γ 90.0
Ca 4e 0.000 0.956 0.250
Ga 4b 0.000 0.500 0.000
F 4e 0.000 0.428 0.750
F 8f 0.227 0.520 0.617
F 8f 0.988 0.208 0.028
Ca has 7 F at 2.20–2.45 Å; Ga has 6 F at 1.83–1.94 Å.

The lowest states of the two searches for CaCrF5, in the potential:
group  atoms  Å³/atom  meV/atom
C2/c      14    13.97       0.0
C2/c      14    13.97       0.0
P21/c     28    13.71       2.0
P21/c     28    13.71       2.0
C2/c      14    13.75       2.3
C2/c      14    13.75       2.3
Cm        28    13.76       6.3
Cm        28    13.76       6.3
P-1       42    14.07       8.0
P-1       42    14.06       8.0
C2        21    14.21      13.5
P1        21    14.21      13.5

The lowest of them:
C2/c; a 8.933, b 6.432, c 7.505, α 90.0, β 114.9, γ 90.0
Ca 4e 0.000 0.456 0.250
Cr 4a 0.000 0.000 0.500
F 8f 0.013 0.293 0.972
F 8f 0.729 0.523 0.619
F 4e 0.000 0.074 0.250
Ca has 7 F at 2.20–2.46 Å; Cr has 6 F at 1.86–1.94 Å.

The lowest states of the two searches for Ca2GaF7, in the potential:
group  atoms  Å³/atom  meV/atom
P-1       20    12.83       0.0
C2/c      20    12.38       2.4
C2/c      20    12.38       2.4
P1        20    12.65       7.9
P1        20    12.65       7.9
P-1       20    12.12       8.0
P-1       20    12.12       8.0
P21       40    13.84       9.2
P21       40    12.90       9.4
P1        40    12.98      11.6
P-1       40    13.39      11.8
P1        20    12.93      11.8

The lowest of them:
P-1; a 5.863, b 6.964, c 7.351, α 110.5, β 92.9, γ 111.2
Ca 2i 0.570 0.808 0.571
Ca 2i 0.932 0.511 0.251
Ga 2i 0.781 0.864 0.085
F 2i 0.287 0.824 0.365
F 2i 0.759 0.533 0.525
F 2i 0.725 0.117 0.219
F 2i 0.138 0.060 0.151
F 2i 0.475 0.682 0.928
F 2i 0.777 0.800 0.312
F 2i 0.103 0.361 0.009
Ca has 7 or 8 F at 2.21–2.56 Å; Ga has 6 F at 1.81–2.01 Å.

The lowest of them:
C2/c; a 6.269, b 14.011, c 6.225, α 90.0, β 114.1, γ 90.0
Ca 8f 0.815 0.895 0.428
Cr 4e 0.000 0.653 0.250
F 4e 0.000 0.789 0.250
F 4e 0.000 0.516 0.250
F 8f 0.181 0.849 0.701
F 4e 0.500 0.514 0.750
F 8f 0.455 0.848 0.431
Ca has 8 F at 2.28–2.49 Å; Cr has 6 F at 1.89–1.92 Å.

The lowest states of the two searches for Ca2CrGaF10, in the potential:
group   atoms  Å³/atom  meV/atom
P4/mmm     14    11.93       0.0
Pmm2       28    11.91       3.2
P-1        14    13.88       3.4
P-1        14    13.88       3.4
P-1        56    13.88       3.5
P-1        28    13.88       3.6
P-1        28    13.88       3.6
P-1        28    13.88       3.6
P-1        28    13.88       3.6
P21/m      28    13.90       4.5
P21        28    13.63       4.8
P-1        28    13.62       4.8

The lowest of them:
P4/mmm; a 6.595, b 6.595, c 3.839, α 90.0, β 90.0, γ 90.0
Ca 2f 0.500 0.000 0.000
Cr 1d 0.500 0.500 0.500
Ga 1a 0.000 0.000 0.000
F 4o 0.500 0.210 0.500
F 4j 0.802 0.802 0.000
F 1c 0.500 0.500 0.000
F 1b 0.000 0.000 0.500
Ca has 8 F at 2.37–2.38 Å; Cr has 6 F at 1.91–1.92 Å; Ga has 6 F at 1.84–1.92 Å.

The lowest states of the two searches for CaCrGaF8, in the potential:
group  atoms  Å³/atom  meV/atom
P21       22    12.69       0.0
P1        22    12.71       1.8
Cmcm      22    11.60       8.9
Amm2      22    11.58      10.7
Amm2      22    11.58      10.7
Amm2      22    11.59      11.2
P-1       22    13.76      12.6
P-1       44    13.75      12.6
P-1       22    13.74      12.7
P1        22    12.41      12.9
P1        22    13.76      13.0
Fmm2      11    11.70      16.1

The lowest of them:
P21; a 5.129, b 5.114, c 10.918, α 90.0, β 102.8, γ 90.0
Ca 2a 0.799 0.363 0.104
Cr 2a 0.252 0.613 0.500
Ga 2a 0.652 0.363 0.790
F 2a 0.917 0.208 0.923
F 2a 0.510 0.519 0.923
F 2a 0.860 0.650 0.788
F 2a 0.561 0.578 0.212
F 2a 0.637 0.024 0.327
F 2a 0.042 0.304 0.466
F 2a 0.167 0.702 0.326
F 2a 0.547 0.425 0.469
Ca has 6 F at 2.17–2.35 Å; Cr has 6 F at 1.89–1.90 Å; Ga has 6 F at 1.82–1.93 Å.
